# Phonons of XeF2 in DFT: HgXe2F6

Calculated with VASP (r²SCAN+rVV10) and phonopy.

## The displacements

| Run | Atom | Displacement (Å) | Energy above the undisplaced cell (meV) | Restoring force over displacement (eV/Å²) | Electronic steps |
| --- | --- | --- | --- | --- | --- |
| 1 | F 1 | −0.0153 0.0000 0.0129 | 1.33 | 7.658 | 11 |
| 2 | Xe 33 | −0.0153 0.0000 0.0129 | 3.09 | 15.428 | 11 |
| 3 | F 1 | 0.0153 −0.0000 −0.0129 | 1.66 | 7.350 | 10 |
| 4 | Xe 33 | 0.0153 −0.0000 −0.0129 | 3.09 | 15.428 | 11 |

## The run that the report quotes

```
DAV:   5    -0.494974297821E+03    0.31851E-03   -0.26590E-03   528   0.218E-01    0.949E-02
DAV:   6    -0.494974296262E+03    0.15585E-05   -0.12087E-03   680   0.145E-01    0.344E-02
DAV:   7    -0.494974348910E+03   -0.52647E-04   -0.54602E-05   584   0.304E-02    0.183E-02
DAV:   8    -0.494974354823E+03   -0.59136E-05   -0.11361E-05   536   0.255E-02    0.507E-03
DAV:   9    -0.494974359943E+03   -0.51200E-05   -0.41593E-06   336   0.767E-03    0.178E-03
DAV:  10    -0.494974361776E+03   -0.18328E-05   -0.75366E-07   280   0.454E-03    0.724E-04
DAV:  11    -0.494974361624E+03    0.15205E-06   -0.33419E-07   280   0.427E-03
   1 F= -.49497436E+03 E0= -.49497436E+03  d E =-.277135E-26
```

```
  FREE ENERGIE OF THE ION-ELECTRON SYSTEM (eV)
  ---------------------------------------------------
  free  energy   TOTEN  =      -494.97436162 eV

  energy  without entropy=     -494.97436162  energy(sigma->0) =     -494.97436162
 POSITION                                       TOTAL-FORCE (eV/Angst)
 -----------------------------------------------------------------------------------
     -8.30816      0.00000      5.00915         0.032574     -0.000000     -0.166452
     -4.15408     -0.00000     -2.01790         0.000359      0.000000      0.012591
     -8.30816     -0.00000     -2.01790         0.000355      0.000000      0.022087
    -12.46225     -0.00000     -2.01790        -0.002868      0.000000      0.014161
     -8.30816      4.15408      5.00915         0.000635     -0.001602      0.013384
    -12.46225      4.15408      5.00915        -0.000566      0.000309      0.013832
     -8.30816      4.15408     -2.01790         0.000635      0.001602      0.013384
     -4.15408      4.15408      5.00915        -0.000566     -0.000309      0.013832
     -6.23112      6.23112      8.52267        -0.001101      0.000799      0.020548
    -10.38520      6.23112      8.52267         0.000748      0.001059      0.016189
     -6.23112      6.23112      1.49562         0.002830     -0.002002      0.013431
    -10.38520      6.23112      1.49562        -0.002091     -0.002911      0.017559
     -6.23112      2.07704      1.49562        -0.001101     -0.000799      0.020548
    -10.38520      2.07704      1.49562         0.000748     -0.001059      0.016189
    -14.53929      2.07704      1.49562         0.002830      0.002002      0.013431
     -2.07704      2.07704      1.49562        -0.002091      0.002911      0.017559
    -10.38520      2.07704      5.53143         0.002803     -0.002024     -0.015191
     -6.23112      2.07704     -1.49562         0.000723      0.001039     -0.012406
    -10.38520      2.07704     -1.49562        -0.001091      0.000767     -0.008061
     -6.23112      2.07704      5.53143        -0.001967     -0.002751     -0.011202
    -10.38520      6.23112      5.53143        -0.001091     -0.000767     -0.008061
    -14.53929      6.23112      5.53143        -0.001967      0.002751     -0.011202
     -2.07704      6.23112      5.53143         0.002803      0.002024     -0.015191
     -6.23112      6.23112      5.53143         0.000723     -0.001039     -0.012406
     -8.30816      0.00000      2.01790         0.000325     -0.000000     -0.006555
    -12.46225      0.00000      2.01790         0.000359     -0.000000     -0.016068
     -8.30816     -0.00000     -5.00915         0.034732     -0.000000     -0.183420
     -4.15408      0.00000      2.01790        -0.002860     -0.000000     -0.014490
     -8.30816      4.15408      2.01790         0.000616     -0.001624     -0.015282
    -12.46225      4.15408      2.01790        -0.000584     -0.000326     -0.014799
     -8.30816      4.15408      9.04495         0.000616      0.001624     -0.015282
     -4.15408      4.15408      2.01790        -0.000584      0.000326     -0.014799
     -8.29289      0.00000      7.01413        -0.083487      0.000000      0.379099
     -4.15408      0.00000      0.00000         0.006895      0.000000      0.003660
     -8.30816      0.00000      0.00000        -0.000209     -0.000000     -0.013561
    -12.46225      0.00000      0.00000         0.007159      0.000000      0.003815
     -8.30816      4.15408      7.02705        -0.001485     -0.000016      0.003744
     -4.15408      4.15408      0.00000         0.001239     -0.001003      0.001516
     -8.30816      4.15408      0.00000        -0.001485      0.000016      0.003744
     -4.15408      4.15408      7.02705         0.001239      0.001003      0.001516
     -6.23112      6.23112     10.54058         0.006187     -0.006406     -0.016820
     -2.07704      6.23112      3.51353        -0.004856     -0.004660     -0.003611
     -6.23112      6.23112      3.51353        -0.004891      0.004716     -0.003616
    -10.38520      6.23112      3.51352         0.006183      0.006337     -0.016650
     -6.23112      2.07704      3.51353         0.006187      0.006406     -0.016820
    -10.38520      2.07704      3.51353        -0.004856      0.004660     -0.003611
     -6.23112      2.07704     -3.51353        -0.004891     -0.004716     -0.003616
     -2.07704      2.07704      3.51353         0.006183     -0.006337     -0.016650
 -----------------------------------------------------------------------------------
    total drift:                               -0.000900     -0.000000     -0.000099
```

## Frequencies at the wave vectors that the supercell holds, in THz

(0.500, 0.500, 0.000): 1.07 1.75 2.34 2.43 3.85 5.89 7.36 14.59 14.83

(0.250, −0.250, 0.250): 1.38 1.53 2.17 3.15 3.37 6.61 6.66 14.74 15.50

(0.000, 0.500, −0.250): 1.54 1.82 2.06 3.13 3.27 6.50 7.07 14.66 14.85

(0.000, 0.000, 0.500): 2.06 2.06 2.40 2.40 2.81 7.02 7.02 15.24 15.73

Further known sources of error: the phonons' missing dipole–dipole term.
